# Inelastic neutron scattering: CaAlSClO, polymorph S302

The nominal charges in CaAlSClO are Ca +2, Al +3, S -2, Cl -1 and O -2.

Inelastic neutron scattering of polymorph S302: peaks of a powder's coherent one-phonon spectrum at 20 K, from the learned potential's phonons, averaged over Q from 2 to 10 1/Å
A peak is a bin, 1.31 meV wide, that stands over three combined standard errors above the dip between it and any higher one. The search starts after the first bin that lies wholly above 0.1 THz, and at most the ten highest are listed.
| Energy (meV) | THz | S (fm² per meV and atom) | Standard error of S over ten batches of directions |
| --- | --- | --- | --- |
| 12.5 | 3.01 | 0.1644 | ±0.0040 |
| 17.7 | 4.28 | 0.1675 | ±0.0049 |
| 21.7 | 5.24 | 0.1408 | ±0.0025 |
| 29.5 | 7.14 | 0.0943 | ±0.0021 |
| 34.8 | 8.41 | 0.0299 | ±0.0008 |
| 37.4 | 9.04 | 0.0159 | ±0.0005 |
| 41.3 | 10.00 | 0.0137 | ±0.0007 |
| 45.3 | 10.95 | 0.0266 | ±0.0003 |
| 103.0 | 24.91 | 0.0211 | ±0.0005 |
| 105.6 | 25.54 | 0.0173 | ±0.0006 |

Limits and warnings
The bars cover the sampling alone. Incoherent scattering, absorption, scattering by several phonons and the modes' widths are left out, as is which Q and E an instrument can reach.
For Cl in S302 41% of the rms force isn't harmonic at 600 K, so that element's motion is rough from there.
No separate long-range electric term is added to the phonons, so the splitting of longitudinal from transverse optical modes is missing at Γ and rough near it.

Wall time and hardware
The phonons, the pair distributions and the neutron spectra together, in the learned potential, for S302 (20 atoms in the cell): 10 s on one H100 and 20 CPU cores, both shared with up to five other calculations.
